# Optical properties: Sc5Sb2H21, polymorph S151

The nominal charges in Sc5Sb2H21 are Sc +3, Sb +3 and H -1.

Optical properties of Sc5Sb2H21 in polymorph S151
Structure: S151 (P1), 56 atoms
Method: independent electrons in r²SCAN+rVV10, with an assumed damping of 0.1 eV
Left out: excitons, local fields (not in the ±; a field response has them), transitions that need a phonon, spin–orbit coupling in the spectrum, bands over 21 eV up, off-diagonal parts between bands
Not reliable: VASP's plasma energy along an axis with only two k-points, where symmetry can cancel the velocity, and so the anisotropy and the infrared along it
Not in the ±: the smearing and the few k-points, which can lower or raise VASP's plasma energy, in other structures often by over 10%


VASP, squared plasma energy along x, y, z (eV²; no gap; filling smeared by 0.2 eV; no spin)
6×5×2: 1.097, 0.895, 0.000
6×6×2: 0.999, 1.164, 0.000
7×7×2: 1.594, 1.130, 0.000
mean: 1.230, 1.063, 0.000
no free electrons' plasma edge (ε₁ is already positive at 0.1 eV) along: z

First and highest prominent peaks of the mean ε₂ between bands from 0.3 to 10 eV
2.40 eV: 5.49

Highest prominent peak of the loss function below 21 eV
16.6 eV: 1.77

Colour of reflected daylight (CIELAB)
L* 57, a* -1, b* 1

Values (of the mean spectrum of three close k-meshes; ± is their scatter, and at least the last digit; the count along a₃ wasn't varied)
Plasma energy of the free electrons, as a root mean square (eV): 0.87 ± 0.07
Greatest principal plasma energy (eV): 1.33 ± 0.11
Plasma edge along x, where ε₁ first rises through zero (eV): 0.11
Plasma edge along y, where ε₁ first rises through zero (eV): 0.10
Reflectance at 193 nm (%): 21.1 ± 0.1
Reflectance at 450 nm (%): 24.8 ± 0.1
Reflectance at 589 nm (%): 25.2 ± 0.1
Reflectance at 1550 nm (%): 31.9 ± 0.6

Wall time and hardware
Rough PBE steps, only to start the orbitals (for the spectrum), in VASP at 600 eV, 56 atoms of S151 (P1), 40 k-points, 158 bands: 1039 s on 16 CPU cores (AMD EPYC)
r²SCAN+rVV10, self-consistent (for the spectrum), in VASP at 600 eV, 56 atoms of S151 (P1), 40 k-points, 158 bands: 1535 s on 16 CPU cores (AMD EPYC)
r²SCAN+rVV10, dielectric function at the held density (for the spectrum), in VASP at 600 eV, 56 atoms of S151 (P1), 32 k-points, 320 bands: 1685 s on 16 CPU cores (AMD EPYC)
r²SCAN+rVV10, dielectric function at the held density (for the spectrum), in VASP at 600 eV, 56 atoms of S151 (P1), 40 k-points, 320 bands: 2550 s on 16 CPU cores (AMD EPYC)
r²SCAN+rVV10, dielectric function at the held density (for the spectrum), in VASP at 600 eV, 56 atoms of S151 (P1), 50 k-points, 320 bands: 2473 s on 16 CPU cores (AMD EPYC)

Further known sources of error: the limited number of empty bands.
